# Charges and bonding: In4TeCl16, polymorph S4

Calculated with VASP (r²SCAN+rVV10, r²SCAN and HSE06).

The nominal charges in In4TeCl16 are In +3, Te +4 and Cl -1.

Charges and bonding of In4TeCl16 in polymorph S4
Structure: S4 (P1), 42 atoms
Method: Bader basins of the density in r²SCAN with rVV10, by critic2

Bader charges (e) and basin volumes (Å³), as each element's mean (± is the change with lighter settings and to HSE06, and at least 0.01)
In: +1.72 ± 0.01, nominal charge +3, volume 13.7
Te: +1.82 ± 0.04, nominal charge +4, volume 18.0
Cl: -0.55 ± 0.01, nominal charge -1, volume 35.0, sites from -0.58 to -0.41
Nominal charges are assumed with the formula, for every polymorph alike, and need not be this structure's oxidation states

Hirshfeld charges (e), as each element's mean
In +0.42, Te +0.49, Cl -0.13

Least density on the line between neighbours (e/Å³), as a mean, with their mean distance and the ELF there
Te–Cl: 0.47 at 2.61 Å, ELF 0.52
In–Cl: 0.39 at 2.53 Å, ELF 0.23

Range of the smooth density's electrostatic energy at the nuclei, among each element's sites (eV; not core levels: no exchange, correlation or one-centre terms)
In 0.02, Te 0.00, Cl 0.46

Wall time and hardware
Rough PBE steps, only to start the orbitals (for the charges; the 3 starts that it took to settle the electrons), in VASP at 600 eV, 42 atoms of S4 (P1), 4 k-points, 208 bands: 959 s on 16 CPU cores (AMD EPYC)
r²SCAN+rVV10, self-consistent (for the charges; the 4 passes that it took to settle the electrons), in VASP at 600 eV, 42 atoms of S4 (P1), 4 k-points, 208 bands: 2568 s on 16 CPU cores (AMD EPYC)
r²SCAN+rVV10, ELF of converged orbitals (for the charges), in VASP at 600 eV, 42 atoms of S4 (P1), 4 k-points, 208 bands: 18 s on 16 CPU cores (AMD EPYC)
Rough PBE steps, only to start the orbitals (for the charges' error bars), in VASP at 500 eV, 42 atoms of S4 (P1), 2 k-points, 208 bands: 119 s on 16 CPU cores (AMD EPYC)
r²SCAN, self-consistent (for the charges' error bars), in VASP at 500 eV, 42 atoms of S4 (P1), 2 k-points, 208 bands: 144 s on 16 CPU cores (AMD EPYC)
HSE06, self-consistent from converged r²SCAN orbitals (for the charges' error bars), in VASP at 500 eV, 42 atoms of S4 (P1), 2 k-points, 192 bands: 821 s on 16 CPU cores (AMD EPYC)
Bader basins in critic2, 42 atoms of S4 (P1), grid 96×160×256: 18.4 s with 16 CPU threads (AMD EPYC)
Hirshfeld charges in critic2, 42 atoms of S4 (P1), grid 96×160×256: 24.5 s with 16 CPU threads (AMD EPYC)
